# A search for hops corrected by DFT for S2: Ca2Hf3Se8S24

Its self-consistent runs
| Program | Functional | Cutoff (eV) | Cell | Å³/atom | k-points | Energy (eV) | Pressure (GPa) | Largest force (eV/Å) |
| --- | --- | --- | --- | --- | --- | --- | --- | --- |
| VASP | r2scan+rvv10 (charge +1) | 600 | Ca4Hf6Se16S48Li1 | 24.760 | 1 | −989.43455 | −0.749 | 0.1396 |
| VASP | r2scan+rvv10 (charge +1) | 600 | Ca4Hf6Se16S48Li1 | 24.760 | 1 | −989.45944 | −0.673 | 0.0336 |
| VASP | r2scan+rvv10 (charge +1) | 600 | Ca4Hf6Se16S48Li1 | 24.760 | 1 | −989.37723 | −0.823 | 0.2183 |
| VASP | r2scan+rvv10 (charge +1) | 600 | Ca4Hf6Se16S48Li1 | 24.760 | 1 | −989.40856 | −0.743 | 0.0503 |
| VASP | r2scan+rvv10 (charge +1) | 600 | Ca4Hf6Se16S48Li1 | 24.760 | 1 | −989.40455 | −0.693 | 0.2545 |
| VASP | r2scan+rvv10 (charge +1) | 600 | Ca4Hf6Se16S48Li1 | 24.760 | 1 | −989.43386 | −0.600 | 0.0360 |
| VASP | r2scan+rvv10 (charge +1) | 600 | Ca4Hf6Se16S48Li1 | 24.760 | 1 | −989.31550 | −0.761 | 0.2134 |
| VASP | r2scan+rvv10 (charge +1) | 600 | Ca4Hf6Se16S48Li1 | 24.760 | 1 | −989.34564 | −0.682 | 0.0476 |
| VASP | r2scan+rvv10 (charge +1) | 600 | Ca4Hf6Se16S48Li1 | 24.760 | 1 | −989.10839 | −0.780 | 0.1956 |
| VASP | r2scan+rvv10 (charge +1) | 600 | Ca4Hf6Se16S48Li1 | 24.760 | 1 | −989.13845 | −0.726 | 0.0430 |
| VASP | r2scan+rvv10 (charge +1) | 600 | Ca4Hf6Se16S48Li1 | 24.760 | 1 | −989.03282 | −0.731 | 0.4686 |
| VASP | r2scan+rvv10 (charge +1) | 600 | Ca4Hf6Se16S48Li1 | 24.760 | 1 | −989.07207 | −0.654 | 0.0851 |
| VASP | r2scan+rvv10 (charge +1) | 600 | Ca4Hf6Se16S48Li1 | 24.760 | 1 | −989.03267 | −0.732 | 0.4599 |
| VASP | r2scan+rvv10 (charge +1) | 600 | Ca4Hf6Se16S48Li1 | 24.760 | 1 | −989.07229 | −0.648 | 0.0763 |
| VASP | r2scan+rvv10 (charge +1) | 600 | Ca4Hf6Se16S48Li1 | 24.760 | 1 | −989.19013 | −0.764 | 0.2277 |
| VASP | r2scan+rvv10 (charge +1) | 600 | Ca4Hf6Se16S48Li1 | 24.760 | 1 | −989.22545 | −0.732 | 0.0543 |
